# A comparison of methods: Ba2AuF7

The nominal charges in Ba2AuF7 are Ba +2, Au +3 and F -1.

VASP's OUTCAR for polymorph S1, relaxed in r2SCAN+D3(BJ)
  FREE ENERGIE OF THE ION-ELECTRON SYSTEM (eV)
  ---------------------------------------------------
  free  energy   TOTEN  =      -316.36157560 eV
  energy  without entropy=     -316.36157560  energy(sigma->0) =     -316.36157560
 Edisp (eV)   -1.34552
  in kB      -2.96768    -3.38310    -2.94273    -0.00000    -0.00000    -0.03262
  external pressure =       -3.10 kB  Pullay stress =        0.00 kB
 VOLUME and BASIS-vectors are now :
 -----------------------------------------------------------------------------
  energy-cutoff  :      600.00
  volume of cell :      328.37
      direct lattice vectors                 reciprocal lattice vectors
     0.000000000  5.437065094  0.000000000     0.053943831  0.183922757  0.009582843
    -1.157492792  0.000000000  6.515769336     0.000150985 -0.000000000  0.153500640
     9.270520303 -2.718532547 -0.009118570     0.107887662 -0.000000000  0.019165686
  length of vectors
     5.437065094  6.617782075  9.660903117     0.191909740  0.153500714  0.109576782

VASP's OUTCAR for polymorph S1, relaxed in r2SCAN+D4
  FREE ENERGIE OF THE ION-ELECTRON SYSTEM (eV)
  ---------------------------------------------------
  free  energy   TOTEN  =      -316.02577081 eV
  energy  without entropy=     -316.02577081  energy(sigma->0) =     -316.02577081
  Edisp (eV):   -1.00451
  in kB      -2.94129    -3.36373    -2.92346    -0.00000    -0.00000    -0.07455
  external pressure =       -3.08 kB  Pullay stress =        0.00 kB
 VOLUME and BASIS-vectors are now :
 -----------------------------------------------------------------------------
  energy-cutoff  :      600.00
  volume of cell :      329.82
      direct lattice vectors                 reciprocal lattice vectors
    -0.000000000  5.443124202  0.000000000     0.053834177  0.183718020  0.009587288
    -1.161875224  0.000000000  6.524117653     0.000196730 -0.000000000  0.153312468
     9.289903043 -2.721562101 -0.011920785     0.107668355 -0.000000000  0.019174577
  length of vectors
     5.443124202  6.626768835  9.680358512     0.191682930  0.153312594  0.109362420

VASP's OUTCAR for polymorph S5, relaxed in r2SCAN+D3(BJ)
  FREE ENERGIE OF THE ION-ELECTRON SYSTEM (eV)
  ---------------------------------------------------
  free  energy   TOTEN  =      -316.23248296 eV
  energy  without entropy=     -316.23248296  energy(sigma->0) =     -316.23248296
 Edisp (eV)   -1.33804
  in kB      -2.77589    -2.86395    -2.98637     0.00000    -0.00000     0.03311
  external pressure =       -2.88 kB  Pullay stress =        0.00 kB
 VOLUME and BASIS-vectors are now :
 -----------------------------------------------------------------------------
  energy-cutoff  :      600.00
  volume of cell :      330.10
      direct lattice vectors                 reciprocal lattice vectors
     0.000000000  4.433457484  0.000000000     0.049169180  0.225557593  0.016010495
    -2.384146053  0.000000000  7.321854045    -0.000177437 -0.000000000  0.136519652
    10.164669847 -2.216728742  0.013211205     0.098338360 -0.000000000  0.032020990
  length of vectors
     4.433457484  7.700240195 10.403584669     0.231409101  0.136519767  0.103420389

VASP's OUTCAR for polymorph S5, relaxed in r2SCAN+D4
  FREE ENERGIE OF THE ION-ELECTRON SYSTEM (eV)
  ---------------------------------------------------
  free  energy   TOTEN  =      -315.89761450 eV
  energy  without entropy=     -315.89761450  energy(sigma->0) =     -315.89761450
  Edisp (eV):   -0.99792
  in kB      -2.78672    -2.83797    -3.02249     0.00000    -0.00000     0.02350
  external pressure =       -2.88 kB  Pullay stress =        0.00 kB
 VOLUME and BASIS-vectors are now :
 -----------------------------------------------------------------------------
  energy-cutoff  :      600.00
  volume of cell :      331.58
      direct lattice vectors                 reciprocal lattice vectors
     0.000000000  4.441594413  0.000000000     0.049052211  0.225144375  0.015976070
    -2.385315649  0.000000000  7.323766311    -0.000252895 -0.000000000  0.136459401
    10.187071629 -2.220797207  0.018879348     0.098104421 -0.000000000  0.031952141
  length of vectors
     4.441594413  7.702420641 10.426347636     0.230979099  0.136459635  0.103176629

VASP's OUTCAR for polymorph S2, relaxed in r2SCAN+D3(BJ)
  FREE ENERGIE OF THE ION-ELECTRON SYSTEM (eV)
  ---------------------------------------------------
  free  energy   TOTEN  =      -316.35012332 eV
  energy  without entropy=     -316.35012332  energy(sigma->0) =     -316.35012332
 Edisp (eV)   -1.34880
  in kB      -2.97318    -3.12618    -3.13291     0.00000     0.00000    -0.01286
  external pressure =       -3.08 kB  Pullay stress =        0.00 kB
 VOLUME and BASIS-vectors are now :
 -----------------------------------------------------------------------------
  energy-cutoff  :      600.00
  volume of cell :      327.57
      direct lattice vectors                 reciprocal lattice vectors
     0.000000000 -5.440038764  0.000000000     0.000000000 -0.183822220  0.000000000
    -6.623573126  0.000000000 -0.005999320    -0.150950549  0.000000000 -0.028003399
     1.686204580  0.000000000 -9.089379079     0.000099633  0.000000000 -0.110000033
  length of vectors
     5.440038764  6.623575843  9.244463096     0.183822220  0.153526084  0.110000078

VASP's OUTCAR for polymorph S2, relaxed in r2SCAN+D4
  FREE ENERGIE OF THE ION-ELECTRON SYSTEM (eV)
  ---------------------------------------------------
  free  energy   TOTEN  =      -316.01314401 eV
  energy  without entropy=     -316.01314401  energy(sigma->0) =     -316.01314401
  Edisp (eV):   -1.00672
  in kB      -2.94442    -3.10925    -3.12840     0.00000     0.00000    -0.00952
  external pressure =       -3.06 kB  Pullay stress =        0.00 kB
 VOLUME and BASIS-vectors are now :
 -----------------------------------------------------------------------------
  energy-cutoff  :      600.00
  volume of cell :      329.01
      direct lattice vectors                 reciprocal lattice vectors
    -0.000000000 -5.446256339  0.000000000     0.000000000 -0.183612364  0.000000000
    -6.632101577 -0.000000000 -0.008798362    -0.150744775  0.000000000 -0.027884674
     1.684544877  0.000000000 -9.106663419     0.000145641 -0.000000000 -0.109782762
  length of vectors
     5.446256339  6.632107413  9.261155979     0.183612364  0.153302127  0.109782858

VASP's OUTCAR for polymorph S6, relaxed in r2SCAN+D3(BJ)
  FREE ENERGIE OF THE ION-ELECTRON SYSTEM (eV)
  ---------------------------------------------------
  free  energy   TOTEN  =      -316.23227221 eV
  energy  without entropy=     -316.23227221  energy(sigma->0) =     -316.23227221
 Edisp (eV)   -1.33830
  in kB      -2.85987    -2.99587    -3.02490     0.00000     0.00000     0.04911
  external pressure =       -2.96 kB  Pullay stress =        0.00 kB
 VOLUME and BASIS-vectors are now :
 -----------------------------------------------------------------------------
  energy-cutoff  :      600.00
  volume of cell :      330.03
      direct lattice vectors                 reciprocal lattice vectors
     0.000000000  4.432696699  0.000000000     0.000000000  0.225596306  0.000000000
    -0.570695507  0.000000000  7.679335120    -0.000209384  0.000000000  0.130204046
     9.694039483 -0.000000000  0.015589208     0.103143845 -0.000000000  0.007665212
  length of vectors
     4.432696699  7.700511752  9.694052018     0.225596306  0.130204215  0.103428276

VASP's OUTCAR for polymorph S6, relaxed in r2SCAN+D4
  FREE ENERGIE OF THE ION-ELECTRON SYSTEM (eV)
  ---------------------------------------------------
  free  energy   TOTEN  =      -315.89714991 eV
  energy  without entropy=     -315.89714991  energy(sigma->0) =     -315.89714991
  Edisp (eV):   -0.99832
  in kB      -2.77939    -2.85759    -2.95720     0.00000     0.00000     0.07109
  external pressure =       -2.86 kB  Pullay stress =        0.00 kB
 VOLUME and BASIS-vectors are now :
 -----------------------------------------------------------------------------
  energy-cutoff  :      600.00
  volume of cell :      331.42
      direct lattice vectors                 reciprocal lattice vectors
     0.000000000  4.440434597  0.000000000     0.000000000  0.225203182  0.000000000
    -0.569951149  0.000000000  7.681504412    -0.000242622  0.000000000  0.130164830
     9.715053235 -0.000000000  0.018108436     0.102918810 -0.000000000  0.007636355
  length of vectors
     4.440434597  7.702619967  9.715070111     0.225203182  0.130165056  0.103201722

VASP's OUTCAR for polymorph S7, relaxed in r2SCAN+D3(BJ)
  FREE ENERGIE OF THE ION-ELECTRON SYSTEM (eV)
  ---------------------------------------------------
  free  energy   TOTEN  =      -632.40926077 eV
  energy  without entropy=     -632.40926077  energy(sigma->0) =     -632.40926077
 Edisp (eV)   -2.66990
  in kB      -2.46044    -2.41901    -2.43342    -0.01002     0.00273     0.00095
  external pressure =       -2.44 kB  Pullay stress =        0.00 kB
 VOLUME and BASIS-vectors are now :
 -----------------------------------------------------------------------------
  energy-cutoff  :      600.00
  volume of cell :      662.39
      direct lattice vectors                 reciprocal lattice vectors
     8.715295106  0.004422333 -0.006019967     0.114739059  0.061270574  0.042477884
    -4.134992838  7.742435907  0.001452448    -0.000035669  0.129131160  0.043222591
    -1.879162410 -3.286003923  9.815664863     0.000070375  0.000018470  0.101897625
  length of vectors
     8.715298307  8.777441635 10.520282784     0.136833861  0.136172869  0.101897651

VASP's OUTCAR for polymorph S7, relaxed in r2SCAN+D4
  FREE ENERGIE OF THE ION-ELECTRON SYSTEM (eV)
  ---------------------------------------------------
  free  energy   TOTEN  =      -631.74559742 eV
  energy  without entropy=     -631.74559742  energy(sigma->0) =     -631.74559742
  Edisp (eV):   -1.99891
  in kB      -1.88220    -1.70186    -1.64701    -0.00102    -0.01070     0.01188
  external pressure =       -1.74 kB  Pullay stress =        0.00 kB
 VOLUME and BASIS-vectors are now :
 -----------------------------------------------------------------------------
  energy-cutoff  :      600.00
  volume of cell :      664.40
      direct lattice vectors                 reciprocal lattice vectors
     8.723224061  0.007823824 -0.008778786     0.114624384  0.061157455  0.042451276
    -4.135736886  7.748287930  0.004492804    -0.000072278  0.128997173  0.043143888
    -1.885244354 -3.287711794  9.826867303     0.000102432 -0.000004342  0.101780028
  length of vectors
     8.723231987  8.782955404 10.532355677     0.136678801  0.136020848  0.101780080

VASP's OUTCAR for polymorph S7, relaxed in r2SCAN+rVV10
  FREE ENERGIE OF THE ION-ELECTRON SYSTEM (eV)
  ---------------------------------------------------
  free  energy   TOTEN  =      -617.43577714 eV
  energy  without entropy=     -617.43577714  energy(sigma->0) =     -617.43577714
  in kB      -2.23091    -2.56030    -2.39262    -0.05183     0.11489     0.06603
  external pressure =       -2.39 kB  Pullay stress =        0.00 kB
 VOLUME and BASIS-vectors are now :
 -----------------------------------------------------------------------------
  energy-cutoff  :      600.00
  volume of cell :      655.06
      direct lattice vectors                 reciprocal lattice vectors
     8.691135352 -0.006120848  0.016980348     0.115019310  0.061423731  0.042848005
    -4.122013648  7.722981508 -0.006141947     0.000006315  0.129521602  0.043455858
    -1.886928291 -3.274008989  9.758564785    -0.000200135 -0.000025360  0.102426878
  length of vectors
     8.691154095  8.754169156 10.464665303     0.137252570  0.136617191  0.102427077

VASP's OUTCAR for polymorph S3, relaxed in r2SCAN+D3(BJ)
  FREE ENERGIE OF THE ION-ELECTRON SYSTEM (eV)
  ---------------------------------------------------
  free  energy   TOTEN  =      -948.74963618 eV
  energy  without entropy=     -948.74963618  energy(sigma->0) =     -948.74963618
 Edisp (eV)   -4.01714
  in kB      -1.90830    -1.95077    -1.91468     0.00159    -0.01282     0.01791
  external pressure =       -1.92 kB  Pullay stress =        0.00 kB
 VOLUME and BASIS-vectors are now :
 -----------------------------------------------------------------------------
  energy-cutoff  :      600.00
  volume of cell :      989.03
      direct lattice vectors                 reciprocal lattice vectors
     5.381188898 -0.000235260  0.002351199     0.185839740  0.000007005 -0.016478133
     0.000212517  6.633999501  0.005217126     0.000014405  0.150752695 -0.017884234
     2.456742875  3.286899649 27.708447904    -0.000015772 -0.000028385  0.036094842
  length of vectors
     5.381189417  6.634001556 28.010665470     0.186568855  0.151809818  0.036094857

VASP's OUTCAR for polymorph S3, relaxed in r2SCAN+D4
  FREE ENERGIE OF THE ION-ELECTRON SYSTEM (eV)
  ---------------------------------------------------
  free  energy   TOTEN  =      -947.74925685 eV
  energy  without entropy=     -947.74925685  energy(sigma->0) =     -947.74925685
  Edisp (eV):   -3.00598
  in kB      -2.37518    -2.45413    -2.40300     0.00089    -0.01947    -0.00614
  external pressure =       -2.41 kB  Pullay stress =        0.00 kB
 VOLUME and BASIS-vectors are now :
 -----------------------------------------------------------------------------
  energy-cutoff  :      600.00
  volume of cell :      991.95
      direct lattice vectors                 reciprocal lattice vectors
     5.384961188 -0.000232299  0.003935489     0.185714425  0.000010029 -0.016508779
     0.000216518  6.639318002  0.006469065     0.000019570  0.150635307 -0.017886650
     2.466603240  3.294741133 27.749892122    -0.000026343 -0.000035118  0.036042687
  length of vectors
     5.384962631  6.639321157 28.053448335     0.186446742  0.151693534  0.036042714

VASP's OUTCAR for polymorph S3, relaxed in r2SCAN+rVV10
  FREE ENERGIE OF THE ION-ELECTRON SYSTEM (eV)
  ---------------------------------------------------
  free  energy   TOTEN  =      -926.31967345 eV
  energy  without entropy=     -926.31967345  energy(sigma->0) =     -926.31967345
  in kB      -3.05917    -3.24776    -3.12416     0.04098     0.13444    -0.00982
  external pressure =       -3.14 kB  Pullay stress =        0.00 kB
 VOLUME and BASIS-vectors are now :
 -----------------------------------------------------------------------------
  energy-cutoff  :      600.00
  volume of cell :      978.50
      direct lattice vectors                 reciprocal lattice vectors
     5.365428187 -0.000279609 -0.006658695     0.186357690  0.000026295 -0.016700529
    -0.000144768  6.611642250  0.008794477    -0.000014714  0.151272573 -0.018208550
     2.471548906  3.320589743 27.584722268     0.000044990 -0.000048222  0.036253725
  length of vectors
     5.365432327  6.611648101 27.893579420     0.187104508  0.152364506  0.036253785

VASP's OUTCAR for polymorph S4, relaxed in r2SCAN+D3(BJ)
  FREE ENERGIE OF THE ION-ELECTRON SYSTEM (eV)
  ---------------------------------------------------
  free  energy   TOTEN  =      -948.77966875 eV
  energy  without entropy=     -948.77966875  energy(sigma->0) =     -948.77966875
 Edisp (eV)   -4.02929
  in kB      -3.35975    -3.47332    -3.40852     0.00540     0.04070     0.00053
  external pressure =       -3.41 kB  Pullay stress =        0.00 kB
 VOLUME and BASIS-vectors are now :
 -----------------------------------------------------------------------------
  energy-cutoff  :      600.00
  volume of cell :      985.98
      direct lattice vectors                 reciprocal lattice vectors
     5.454689110  0.000108968  0.005942277     0.183315485  0.000005672  0.011951539
     0.000131529  6.586709151 -0.005143543    -0.000022455  0.151834806  0.017828578
    -1.789122048 -3.222704858 27.443500610    -0.000039697  0.000028456  0.036439254
  length of vectors
     5.454692348  6.586711161 27.689935176     0.183704672  0.152877948  0.036439286

VASP's OUTCAR for polymorph S4, relaxed in r2SCAN+D4
  FREE ENERGIE OF THE ION-ELECTRON SYSTEM (eV)
  ---------------------------------------------------
  free  energy   TOTEN  =      -947.77380879 eV
  energy  without entropy=     -947.77380879  energy(sigma->0) =     -947.77380879
  Edisp (eV):   -3.01293
  in kB      -1.97066    -2.26611    -1.93131    -0.01570     0.28390    -0.18806
  external pressure =       -2.06 kB  Pullay stress =        0.00 kB
 VOLUME and BASIS-vectors are now :
 -----------------------------------------------------------------------------
  energy-cutoff  :      600.00
  volume of cell :      988.97
      direct lattice vectors                 reciprocal lattice vectors
     5.458851537  0.000071727  0.007679638     0.183172000  0.000011044  0.011881786
     0.000086606  6.595165532 -0.007465525    -0.000027125  0.151646439  0.017864324
    -1.781761800 -3.236470895 27.471006932    -0.000051214  0.000041208  0.036403548
  length of vectors
     5.458856940  6.595169758 27.718326805     0.183556962  0.152695047  0.036403607

VASP's OUTCAR for polymorph S4, relaxed in r2SCAN+rVV10
  FREE ENERGIE OF THE ION-ELECTRON SYSTEM (eV)
  ---------------------------------------------------
  free  energy   TOTEN  =      -926.37003898 eV
  energy  without entropy=     -926.37003898  energy(sigma->0) =     -926.37003898
  in kB      -2.98034    -3.13794    -3.06047     0.01786    -0.12014    -0.05671
  external pressure =       -3.06 kB  Pullay stress =        0.00 kB
 VOLUME and BASIS-vectors are now :
 -----------------------------------------------------------------------------
  energy-cutoff  :      600.00
  volume of cell :      974.48
      direct lattice vectors                 reciprocal lattice vectors
     5.438254318 -0.000162652  0.013313505     0.183911320 -0.000018662 -0.011757475
     0.000214062  6.560018554 -0.007064057     0.000048519  0.152419255 -0.017956920
     1.746656115  3.217641026 27.316220576    -0.000089623  0.000039425  0.036609372
  length of vectors
     5.438270617  6.560022361 27.560477643     0.184286766  0.153473394  0.036609503

VASP's OUTCAR for polymorph S8, relaxed in r2SCAN+D3(BJ)
  FREE ENERGIE OF THE ION-ELECTRON SYSTEM (eV)
  ---------------------------------------------------
  free  energy   TOTEN  =      -948.62662731 eV
  energy  without entropy=     -948.62662731  energy(sigma->0) =     -948.62662731
 Edisp (eV)   -4.01001
  in kB      -3.02933    -3.18549    -3.07386    -0.08788     0.04815    -0.02314
  external pressure =       -3.10 kB  Pullay stress =        0.00 kB
 VOLUME and BASIS-vectors are now :
 -----------------------------------------------------------------------------
  energy-cutoff  :      600.00
  volume of cell :      991.86
      direct lattice vectors                 reciprocal lattice vectors
     7.721061809  0.004835401  0.001443735     0.129543486 -0.037976446 -0.020525263
     3.415309513 11.645442386  0.008700668    -0.000047407  0.085909960 -0.034202450
     3.037285276  4.395603278 11.036698102    -0.000016908 -0.000062758  0.090636457
  length of vectors
     7.721063459 12.135927782 12.261938469     0.136546738  0.092468000  0.090636481

VASP's OUTCAR for polymorph S8, relaxed in r2SCAN+D4
  FREE ENERGIE OF THE ION-ELECTRON SYSTEM (eV)
  ---------------------------------------------------
  free  energy   TOTEN  =      -947.62554618 eV
  energy  without entropy=     -947.62554618  energy(sigma->0) =     -947.62554618
  Edisp (eV):   -2.99448
  in kB      -3.04676    -3.19588    -3.07129    -0.10262     0.05011    -0.02262
  external pressure =       -3.10 kB  Pullay stress =        0.00 kB
 VOLUME and BASIS-vectors are now :
 -----------------------------------------------------------------------------
  energy-cutoff  :      600.00
  volume of cell :      996.35
      direct lattice vectors                 reciprocal lattice vectors
     7.726615348  0.006830234  0.000246301     0.129456961 -0.037934520 -0.020452341
     3.420763515 11.667423268  0.011908159    -0.000074727  0.085765503 -0.034161891
     3.038888910  4.407877013 11.059595852    -0.000002803 -0.000091501  0.090456456
  length of vectors
     7.726618371 12.158557914 12.287346580     0.136442042  0.092318806  0.090456502

VASP's OUTCAR for polymorph S8, relaxed in r2SCAN+rVV10
  FREE ENERGIE OF THE ION-ELECTRON SYSTEM (eV)
  ---------------------------------------------------
  free  energy   TOTEN  =      -926.18653651 eV
  energy  without entropy=     -926.18653651  energy(sigma->0) =     -926.18653651
  in kB      -2.41474    -2.06048    -2.44854    -0.08365     0.10026     0.09471
  external pressure =       -2.31 kB  Pullay stress =        0.00 kB
 VOLUME and BASIS-vectors are now :
 -----------------------------------------------------------------------------
  energy-cutoff  :      600.00
  volume of cell :      980.16
      direct lattice vectors                 reciprocal lattice vectors
     7.698847903 -0.015205492  0.015352034     0.129854198 -0.038384870 -0.020282723
     3.421158095 11.581904620 -0.015686148     0.000239005  0.086224318 -0.034456866
     3.010532623  4.380823401 10.983385685    -0.000181162  0.000176796  0.091025747
  length of vectors
     7.698878226 12.076633778 12.202035955     0.136919319  0.092854541  0.091026099

VASP's OUTCAR for polymorph S19, relaxed in r2SCAN+D3(BJ)
  FREE ENERGIE OF THE ION-ELECTRON SYSTEM (eV)
  ---------------------------------------------------
  free  energy   TOTEN  =      -474.23120116 eV
  energy  without entropy=     -474.23120116  energy(sigma->0) =     -474.23120116
 Edisp (eV)   -1.99641
  in kB      -3.14490    -2.97265    -3.15172     0.01884    -0.02470    -0.07591
  external pressure =       -3.09 kB  Pullay stress =        0.00 kB
 VOLUME and BASIS-vectors are now :
 -----------------------------------------------------------------------------
  energy-cutoff  :      600.00
  volume of cell :      497.57
      direct lattice vectors                 reciprocal lattice vectors
     4.412716903  0.002856957 -0.000235318     0.226618931 -0.005029599 -0.039027132
     0.215294749  9.733007158 -0.004183150    -0.000066889  0.102741667 -0.006937658
     2.012485126  0.783584755 11.584917594     0.000004579  0.000036996  0.086315832
  length of vectors
     4.412717834  9.735388932 11.784499018     0.230009899  0.102975656  0.086315840

VASP's OUTCAR for polymorph S19, relaxed in r2SCAN+D4
  FREE ENERGIE OF THE ION-ELECTRON SYSTEM (eV)
  ---------------------------------------------------
  free  energy   TOTEN  =      -473.73166763 eV
  energy  without entropy=     -473.73166763  energy(sigma->0) =     -473.73166763
  Edisp (eV):   -1.48948
  in kB      -3.10503    -2.93510    -3.14252     0.02856    -0.03409    -0.08128
  external pressure =       -3.06 kB  Pullay stress =        0.00 kB
 VOLUME and BASIS-vectors are now :
 -----------------------------------------------------------------------------
  energy-cutoff  :      600.00
  volume of cell :      499.77
      direct lattice vectors                 reciprocal lattice vectors
     4.420575367  0.003508213 -0.000338595     0.226215925 -0.005059783 -0.039003078
     0.217101282  9.753730973 -0.006153154    -0.000081892  0.102522331 -0.006913503
     2.015914038  0.783211947 11.590597561     0.000006565  0.000054279  0.086272019
  length of vectors
     4.420576772  9.756148764 11.790643841     0.229609421  0.102755203  0.086272036

VASP's OUTCAR for BaF2, relaxed in r2SCAN+D3(BJ)
  FREE ENERGIE OF THE ION-ELECTRON SYSTEM (eV)
  ---------------------------------------------------
  free  energy   TOTEN  =       -46.72876387 eV
  energy  without entropy=      -46.72876387  energy(sigma->0) =      -46.72876387
 Edisp (eV)   -0.19580
  in kB      -2.05915    -2.05915    -2.05915     0.00000     0.00000     0.00000
  external pressure =       -2.06 kB  Pullay stress =        0.00 kB
 VOLUME and BASIS-vectors are now :
 -----------------------------------------------------------------------------
  energy-cutoff  :      600.00
  volume of cell :       58.88
      direct lattice vectors                 reciprocal lattice vectors
     0.000000000  3.087705538  3.087705538    -0.161932540  0.161932540  0.161932540
     3.087705538 -0.000000000  3.087705538     0.161932540 -0.161932540  0.161932540
     3.087705538  3.087705538 -0.000000000     0.161932540  0.161932540 -0.161932540
  length of vectors
     4.366675048  4.366675048  4.366675048     0.280475386  0.280475386  0.280475386

VASP's OUTCAR for BaF2, relaxed in r2SCAN+D4
  FREE ENERGIE OF THE ION-ELECTRON SYSTEM (eV)
  ---------------------------------------------------
  free  energy   TOTEN  =       -46.66233773 eV
  energy  without entropy=      -46.66233773  energy(sigma->0) =      -46.66233773
  Edisp (eV):   -0.12882
  in kB      -2.09831    -2.09831    -2.09831     0.00000     0.00000     0.00000
  external pressure =       -2.10 kB  Pullay stress =        0.00 kB
 VOLUME and BASIS-vectors are now :
 -----------------------------------------------------------------------------
  energy-cutoff  :      600.00
  volume of cell :       59.06
      direct lattice vectors                 reciprocal lattice vectors
     0.000000000  3.090941731  3.090941731    -0.161762998  0.161762998  0.161762998
     3.090941731 -0.000000000  3.090941731     0.161762998 -0.161762998  0.161762998
     3.090941731  3.090941731 -0.000000000     0.161762998  0.161762998 -0.161762998
  length of vectors
     4.371251716  4.371251716  4.371251716     0.280181731  0.280181731  0.280181731

VASP's OUTCAR for BaAu2F8, relaxed in r2SCAN+D3(BJ)
  FREE ENERGIE OF THE ION-ELECTRON SYSTEM (eV)
  ---------------------------------------------------
  free  energy   TOTEN  =      -352.15652164 eV
  energy  without entropy=     -352.15652164  energy(sigma->0) =     -352.15652164
 Edisp (eV)   -1.33178
  in kB      -4.64370    -4.64370    -3.08247     0.00000    -0.00000     0.00000
  external pressure =       -4.12 kB  Pullay stress =        0.00 kB
 VOLUME and BASIS-vectors are now :
 -----------------------------------------------------------------------------
  energy-cutoff  :      600.00
  volume of cell :      350.65
      direct lattice vectors                 reciprocal lattice vectors
    -0.000000000 -0.000000000 -7.395950419    -0.102694082  0.000000000 -0.135209127
     4.868829750 -4.868829750 -3.697975210     0.102694082 -0.102694082  0.000000000
    -4.868829750 -4.868829750  3.697975210    -0.102694082 -0.102694082  0.000000000
  length of vectors
     7.395950419  7.815755045  7.815755045     0.169786874  0.145231363  0.145231363

VASP's OUTCAR for BaAu2F8, relaxed in r2SCAN+D4
  FREE ENERGIE OF THE ION-ELECTRON SYSTEM (eV)
  ---------------------------------------------------
  free  energy   TOTEN  =      -351.95487174 eV
  energy  without entropy=     -351.95487174  energy(sigma->0) =     -351.95487174
  Edisp (eV):   -1.12264
  in kB      -3.67445    -3.67445    -3.60971    -0.00002    -0.00000    -0.00000
  external pressure =       -3.65 kB  Pullay stress =        0.00 kB
 VOLUME and BASIS-vectors are now :
 -----------------------------------------------------------------------------
  energy-cutoff  :      600.00
  volume of cell :      352.80
      direct lattice vectors                 reciprocal lattice vectors
     0.000000000 -0.000000000 -7.409717472    -0.102475172  0.000000000 -0.134957912
     4.879230667 -4.879230667 -3.704858736     0.102475172 -0.102475172  0.000000000
    -4.879230667 -4.879230667  3.704858736    -0.102475172 -0.102475172  0.000000000
  length of vectors
     7.409717472  7.831970509  7.831970509     0.169454415  0.144921778  0.144921778
